# A shear to the peak of the stress for S10: Mg3Ga2B4O12

Its self-consistent runs, the preliminary ones and those for corrections included. Energies and band edges depend on the cutoff and k-points, and different programs and functionals share no zero. A gap that is reported also takes in k-points off these meshes
| Program | Functional | Cutoff (eV) | Cell | Å³/atom | k-points | Energy (eV) | Band edges on its mesh (eV) | Pressure (GPa) | Largest force (eV/Å) |
| --- | --- | --- | --- | --- | --- | --- | --- | --- | --- |
| Our DFT code | r2scan+rvv10 | 500 | Mg3Ga2B4O12 | 8.838 | 14 | −20825.26440 | 6.7396 11.8453 | −0.000 | 0.0082 |
| Our DFT code | r2scan+rvv10 | 500 | Mg3Ga2B4O12 | 8.838 | 44 | −20825.26448 | 6.7767 11.8453 | −0.000 | 0.0082 |
| Our DFT code | r2scan+rvv10 | 500 | Mg3Ga2B4O12 | 8.838 | 52 | −20825.25937 | 6.7771 11.8449 | 0.025 | 0.0005 |
| Our DFT code | r2scan+rvv10 | 500 | Mg3Ga2B4O12 | 8.926 | 52 | −20825.23569 | 6.6326 11.6532 | −1.869 | 0.0006 |
| Our DFT code | r2scan+rvv10 | 500 | Mg3Ga2B4O12 | 8.926 | 52 | −20825.23970 | 6.6386 11.6549 | −1.871 | 0.0004 |
| Our DFT code | r2scan+rvv10 | 500 | Mg3Ga2B4O12 | 8.926 | 52 | −20825.24648 | 6.6624 11.6358 | −1.182 | 0.0007 |
| Our DFT code | r2scan+rvv10 | 500 | Mg3Ga2B4O12 | 8.838 | 52 | −20825.25333 | 6.7765 11.8446 | 0.017 | 0.0008 |
| Our DFT code | r2scan+rvv10 | 500 | Mg3Ga2B4O12 | 8.838 | 52 | −20825.25602 | 6.7749 11.8451 | 0.041 | 0.0008 |
| Our DFT code | r2scan+rvv10 | 500 | Mg3Ga2B4O12 | 8.840 | 52 | −20825.25956 | 6.7755 11.8412 | −0.002 | 0.0010 |
| Our DFT code | r2scan+rvv10 | 500 | Mg3Ga2B4O12 | 8.839 | 52 | −20825.25956 | 6.7758 11.8416 | 0.003 | 0.0015 |
| Our DFT code | r2scan+rvv10 | 500 | Mg3Ga2B4O12 | 8.839 | 52 | −20825.25956 | 6.7756 11.8414 | −0.001 | 0.0011 |
| Our DFT code | r2scan+rvv10 | 500 | Mg3Ga2B4O12 | 8.844 | 52 | −20825.18568 | 6.7532 11.8354 | 0.270 | 0.0004 |
| Our DFT code | r2scan+rvv10 | 500 | Mg3Ga2B4O12 | 8.861 | 52 | −20825.18614 | 6.7295 11.7970 | −0.006 | 0.0007 |
| Our DFT code | r2scan+rvv10 | 500 | Mg3Ga2B4O12 | 8.889 | 52 | −20824.96083 | 6.6236 11.7364 | 0.594 | 0.0016 |
| Our DFT code | r2scan+rvv10 | 500 | Mg3Ga2B4O12 | 8.926 | 52 | −20824.96311 | 6.5671 11.6489 | 0.027 | 0.0017 |
| Our DFT code | r2scan+rvv10 | 500 | Mg3Ga2B4O12 | 8.928 | 52 | −20824.96328 | 6.5635 11.6440 | −0.011 | 0.0003 |
| Our DFT code | r2scan+rvv10 | 500 | Mg3Ga2B4O12 | 8.996 | 52 | −20824.64144 | 6.2980 11.4649 | 0.873 | 0.0068 |
| Our DFT code | r2scan+rvv10 | 500 | Mg3Ga2B4O12 | 9.054 | 52 | −20824.64885 | 6.1918 11.3309 | 0.162 | 0.0099 |
| Our DFT code | r2scan+rvv10 | 500 | Mg3Ga2B4O12 | 9.068 | 52 | −20824.65001 | 6.1670 11.2993 | −0.023 | 0.0025 |
| Our DFT code | r2scan+rvv10 | 500 | Mg3Ga2B4O12 | 9.210 | 52 | −20824.40490 | 6.2628 10.9768 | 1.329 | 0.0084 |
| Our DFT code | r2scan+rvv10 | 500 | Mg3Ga2B4O12 | 9.281 | 52 | −20824.41431 | 6.1886 10.8307 | 0.462 | 0.0048 |
| Our DFT code | r2scan+rvv10 | 500 | Mg3Ga2B4O12 | 9.313 | 52 | −20824.41664 | 6.1599 10.7644 | 0.146 | 0.0045 |
| Our DFT code | r2scan+rvv10 | 500 | Mg3Ga2B4O12 | 9.318 | 52 | −20824.41705 | 6.1548 10.7568 | 0.042 | 0.0024 |
| Our DFT code | r2scan+rvv10 | 500 | Mg3Ga2B4O12 | 9.318 | 52 | −20824.41719 | 6.1550 10.7574 | 0.003 | 0.0076 |
| Our DFT code | r2scan+rvv10 | 500 | Mg3Ga2B4O12 | 9.318 | 52 | −20824.41721 | 6.1546 10.7584 | −0.011 | 0.0075 |
| Our DFT code | r2scan+rvv10 | 500 | Mg3Ga2B4O12 | 8.998 | 52 | −20824.81136 | 6.3855 11.4756 | −0.211 | 0.0050 |
| Our DFT code | r2scan+rvv10 | 500 | Mg3Ga2B4O12 | 8.986 | 52 | −20824.81129 | 6.4031 11.5033 | −0.017 | 0.0121 |
| Our DFT code | r2scan+rvv10 | 500 | Mg3Ga2B4O12 | 9.139 | 52 | −20824.50554 | 6.1694 11.1277 | 0.605 | 0.0058 |
| Our DFT code | r2scan+rvv10 | 500 | Mg3Ga2B4O12 | 9.176 | 52 | −20824.50840 | 6.1343 11.0497 | 0.187 | 0.0040 |
| Our DFT code | r2scan+rvv10 | 500 | Mg3Ga2B4O12 | 9.186 | 52 | −20824.50881 | 6.1262 11.0271 | 0.079 | 0.0014 |
| Our DFT code | r2scan+rvv10 | 500 | Mg3Ga2B4O12 | 9.190 | 52 | −20824.50894 | 6.1226 11.0192 | 0.016 | 0.0051 |
| Our DFT code | r2scan+rvv10 | 500 | Mg3Ga2B4O12 | 9.190 | 52 | −20824.50904 | 6.1210 11.0183 | −0.032 | 0.0089 |
| Our DFT code | r2scan+rvv10 | 500 | Mg3Ga2B4O12 | 9.189 | 52 | −20824.50895 | 6.1234 11.0224 | 0.011 | 0.0059 |
| Our DFT code | r2scan+rvv10 | 500 | Mg3Ga2B4O12 | 8.957 | 52 | −20824.88968 | 6.4910 11.5737 | −0.064 | 0.0115 |
| Our DFT code | r2scan+rvv10 | 500 | Mg3Ga2B4O12 | 8.954 | 52 | −20824.88965 | 6.4936 11.5833 | −0.002 | 0.0064 |
